# The study of a defect in HSE06 for F1-1: LiScAlPbBr9

Its self-consistent runs, the preliminary ones and those for corrections included. Energies and band edges depend on the cutoff and k-points, and different programs and functionals share no zero. A gap that is reported also takes in k-points off these meshes
| Program | Functional | Cutoff (eV) | Cell | Å³/atom | k-points | Energy (eV) | Band edges on its mesh (eV) | Pressure (GPa) | Largest force (eV/Å) |
| --- | --- | --- | --- | --- | --- | --- | --- | --- | --- |
| Our DFT code | r2scan+rvv10 | 500 | Li2Pb2Sc2Al2Br18 | 31.012 | 10 | −79890.57654 | 1.8061 5.2573 | −0.035 | 0.0344 |
| Our DFT code | r2scan+rvv10 | 500 | Li2Pb2Sc2Al2Br18 | 30.860 | 10 | −79890.57810 | 1.8592 5.3053 | −0.002 | 0.0020 |
| Our DFT code | r2scan+rvv10 | 500 | Li2Pb2Sc2Al2Br18 | 30.860 | 26 | −79890.57826 | 1.8592 5.3037 | −0.002 | 0.0020 |
| Our DFT code | r2scan (the frozen core as stored) | 500 | Li2Pb2Sc2Al2Br18 | 30.860 | 10 | −79924.86847 | 1.8629 5.3168 | 0.618 | 0.0582 |
| Our DFT code | r2scan (the frozen core as stored) | 500 | Li2Pb2Sc2Al2Br18 | 30.860 | 26 | −79924.86862 | 1.8629 5.3153 | 0.617 | 0.0582 |
| Our DFT code | r2scan (the frozen core as stored) | 500 | Li2Pb2Sc2Al2Br18 | 30.860 | 26 | −79924.86862 | 1.8629 5.3153 |  |  |
| Our DFT code | hse06 (the frozen core as stored) | 500 | Li2Pb2Sc2Al2Br18 | 30.860 | 5 | −79745.01126 | 1.5115 5.8454 |  |  |
| Our DFT code | r2scan (the frozen core as stored) | 500 | Li2Pb2Sc2Al2Br18 | 30.860 | 18 | −79924.86862 | 1.8629 5.3153 | 0.617 | 0.0582 |
| VASP | r2scan | 330 | Li2Pb2Sc2Al2Br18 | 30.860 | 18 | −431.56978 |  | 0.564 | 0.0642 |
| VASP | r2scan+rvv10 | 330 | Li2Pb2Sc2Al2Br18 | 30.860 | 18 | −426.09742 |  | −0.007 | 0.0403 |
| Our DFT code | r2scan | 500 | Li2Pb2Sc2Al2Br18 | 30.860 | 10 | −79924.88531 | 1.8691 5.3225 | 0.655 | 0.0392 |
| Our DFT code | r2scan | 500 | Li2Pb2Sc2Al2Br18 | 30.860 | 26 | −79924.88545 | 1.8691 5.3209 | 0.655 | 0.0392 |
| Our DFT code | r2scan | 500 | Li2Pb2Sc2Al2Br18 | 30.860 | 10 | −79924.88531 | 1.8691 5.3225 |  |  |
| Our DFT code | r2scan | 500 | Li2Pb2Sc2Al2Br18 | 30.860 | 10 | −79924.88531 | 1.8690 5.3225 |  |  |

Its other runs
| Program | Run | Functional | Cutoff or basis | Atoms | k-mesh | Charge | Energy (eV) | Levels round the gap (eV) |
| --- | --- | --- | --- | --- | --- | --- | --- | --- |
| VASP | supercell | pbesol | 300 eV | 52 | one point |  | −201.76757 | −0.253 −0.162 2.951 2.995 |
| VASP | supercell | pbesol | 300 eV | 51 | one point | +1 | −199.64243 | −0.458 −0.360 2.664 2.809 |
| VASP | supercell | pbesol | 300 eV | 51 | one point | +1 | −199.63987 | −0.296 −0.216 2.725 2.793 |
| VASP | supercell | pbesol | 300 eV | 51 | one point | +1 | −199.31626 | −0.435 −0.374 2.756 2.874 |
| VASP | supercell | pbesol | 300 eV | 51 | one point | -1 | −194.90956 | −0.229 1.447 2.808 2.840 |
| VASP | supercell | pbesol | 300 eV | 51 | one point | -1 | −194.90644 | −0.226 1.429 2.797 2.830 |
| VASP | supercell | pbesol | 300 eV | 51 | one point | -1 | −194.90519 | −0.221 1.435 2.799 2.832 |
| VASP | supercell | pbesol | 300 eV | 51 | one point | -1 | −193.67673 | −0.208 2.929 3.028 3.070 |
| VASP | supercell | pbesol | 300 eV | 51 | one point |  | −196.76504 | −0.186 2.994 3.098 3.118; −0.267 −0.184 3.172 3.182 |
| VASP | supercell | pbesol | 300 eV | 51 | one point |  | −196.80441 | −0.280 1.353 2.869 2.910; −0.342 −0.279 2.626 2.874 |
| VASP | supercell | pbesol | 300 eV | 51 | one point |  | −196.76891 | −0.182 2.983 3.092 3.115; −0.265 −0.180 3.167 3.176 |
| VASP | supercell | r2scan+rvv10 | 330 eV | 52 | one point |  | −852.23985 | −0.355 −0.273 3.239 3.272 |
| VASP | supercell | r2scan+rvv10 | 330 eV | 51 | one point | +1 | −838.58973 | −0.377 −0.300 2.983 3.041 |
| VASP | supercell | r2scan+rvv10 | 330 eV | 51 | one point | -1 | −833.54297 | −0.365 1.515 3.088 3.108 |
| VASP | supercell | r2scan+rvv10 | 330 eV | 51 | one point |  | −835.75180 | −0.397 1.281 3.147 3.176; −0.455 −0.397 3.115 3.158 |
| VASP | supercell | pbesol | 300 eV | 52 | one point |  | −201.75703 | −0.254 −0.162 2.953 2.997 |
| VASP | supercell | hse06 | 330 eV | 51 | one point | +1 | −227.02595 | −0.741 −0.644 3.479 3.564 |
| VASP | supercell | hse06 | 330 eV | 52 | one point |  | −229.61124 | −0.733 −0.623 3.741 3.786 |
| VASP | supercell | hse06 | 330 eV | 51 | one point |  | −224.05492 | −0.745 1.025 3.655 3.691; −0.828 −0.745 3.294 3.662 |
| VASP | supercell | hse06 | 330 eV | 51 | one point | -1 | −221.89519 | −0.708 1.188 3.590 3.617 |
